# A search for the first reaction for S123: Na3LiGa2Cu3Ag3I12

Its self-consistent runs, the preliminary ones and those for corrections included. Energies and band edges depend on the cutoff and k-points, and different programs and functionals share no zero
| Program | Functional | Cutoff (eV) | Cell | Å³/atom | k-points | Energy (eV) | Pressure (GPa) | Largest force (eV/Å) |
| --- | --- | --- | --- | --- | --- | --- | --- | --- |
| VASP | r2scan+rvv10 (spin) | 500 | Li1I1 | 26.575 | 10 | −31.13830 |  | 0.0000 |
| VASP | r2scan+rvv10 | 600 | Li1I1 | 26.802 | 8 | −31.13117 | −0.007 | 0.0000 |
| VASP | r2scan+rvv10 | 600 | Li1I1 | 26.802 | 20 | −31.14551 | −0.154 | 0.0000 |
| VASP | r2scan+rvv10 (spin) | 500 | Na1I1 | 33.328 | 8 | −30.57455 |  | 0.0000 |
| VASP | r2scan+rvv10 | 600 | Na1I1 | 32.666 | 8 | −30.57721 | 0.014 | 0.0000 |
| VASP | r2scan+rvv10 | 600 | Na1I1 | 32.666 | 20 | −30.58270 | −0.016 | 0.0000 |
| VASP | r2scan+rvv10 (spin) | 500 | Ga1Ag1I4 | 40.594 | 6 | −129.92664 |  | 0.0459 |
| VASP | r2scan+rvv10 | 600 | Ga1Ag1I4 | 39.175 | 5 | −129.92891 | 0.012 | 0.0022 |
| VASP | r2scan+rvv10 | 600 | Ga1Ag1I4 | 39.175 | 21 | −129.97453 | −0.120 | 0.0319 |
| VASP | r2scan+rvv10 (spin) | 500 | Ag4I4 | 34.133 | 8 | −174.39023 |  | 0.0677 |
| VASP | r2scan+rvv10 | 600 | Ag4I4 | 32.146 | 4 | −174.52116 | 0.008 | 0.0123 |
| VASP | r2scan+rvv10 | 600 | Ag4I4 | 32.146 | 16 | −174.55678 | −0.097 | 0.0174 |
| VASP | r2scan+rvv10 (spin) | 500 | Li4Ga4I16 | 39.202 | 5 | −469.68054 |  | 0.0755 |
| VASP | r2scan+rvv10 | 600 | Li4Ga4I16 | 36.349 | 3 | −469.87730 | −0.015 | 0.0116 |
| VASP | r2scan+rvv10 | 600 | Li4Ga4I16 | 36.349 | 11 | −469.93276 | −0.057 | 0.0173 |
| VASP | r2scan+rvv10 (spin) | 500 | Na4Ga4I16 | 41.724 | 4 | −467.44807 |  | 0.1343 |
| VASP | r2scan+rvv10 | 600 | Na4Ga4I16 | 39.343 | 3 | −467.57863 | −0.002 | 0.0323 |
| VASP | r2scan+rvv10 | 600 | Na4Ga4I16 | 39.343 | 11 | −467.60038 | −0.026 | 0.0345 |
| VASP | r2scan+rvv10 (spin) | 500 | I6Na5Li1 | 32.044 | 8 | −183.97353 |  | 0.0233 |
| VASP | r2scan+rvv10 | 600 | I6Na5Li1 | 31.683 | 5 | −183.97356 | −0.005 | 0.0013 |
| VASP | r2scan+rvv10 | 600 | I6Na5Li1 | 31.683 | 24 | −183.99633 | −0.005 | 0.0014 |
| VASP | r2scan+rvv10 (spin) | 500 | Ba4F10 | 16.908 | 8 | −188.24522 |  | 0.0803 |
| VASP | r2scan+rvv10 (spin) | 600 | Ba4F10 | 16.628 | 12 | −188.27629 | −0.018 | 0.0041 |
| VASP | r2scan+rvv10 | 500 | Ba4F10 | 16.628 | 17 | −187.78273 |  | 0.1502 |
| VASP | r2scan+rvv10 (spin) | 500 | Ba4F10 | 16.628 | 17 | −188.26577 |  | 0.0234 |
| VASP | r2scan+rvv10 (spin) | 500 | Ba4F10 | 16.628 | 17 | −187.78274 |  | 0.1486 |
| VASP | r2scan+rvv10 (spin) | 500 | Ba4F10 | 16.628 | 17 | −188.26095 |  | 0.0336 |
| VASP | r2scan+rvv10 (spin) | 500 | Ba4F10 | 16.628 | 17 | −188.26021 |  | 0.0372 |
| VASP | r2scan+rvv10 (spin) | 500 | Ba4F10 | 16.628 | 17 | −188.09607 |  | 0.1714 |
| VASP | r2scan+rvv10 (spin) | 500 | Ba8F20 | 16.628 | 12 | −376.52258 |  | 0.0342 |
| VASP | r2scan+rvv10 (spin) | 600 | Ba4F10 | 16.628 | 42 | −188.26687 | −0.031 | 0.0600 |
| VASP | r2scan+rvv10 (spin) | 500 | Ba1F2 | 19.762 | 10 | −45.63153 |  | 0.0000 |
| VASP | r2scan+rvv10 | 600 | Ba1F2 | 19.520 | 8 | −45.62520 | 0.014 | 0.0000 |
| VASP | r2scan+rvv10 | 600 | Ba1F2 | 19.520 | 20 | −45.62528 | −0.003 | 0.0000 |
| VASP | r2scan+rvv10 (spin) | 500 | Ba4F8 | 17.914 | 10 | −182.44329 |  | 0.0223 |
| VASP | r2scan+rvv10 | 600 | Ba4F8 | 17.558 | 8 | −182.44201 | 0.010 | 0.0231 |
| VASP | r2scan+rvv10 | 600 | Ba4F8 | 17.558 | 28 | −182.44258 | −0.004 | 0.0231 |
| VASP | r2scan+rvv10 (spin) | 500 | Ba2F4 | 17.015 | 10 | −90.81487 |  | 0.0000 |
| VASP | r2scan+rvv10 | 600 | Ba2F4 | 16.470 | 8 | −90.82953 | 0.026 | 0.0000 |
| VASP | r2scan+rvv10 | 600 | Ba2F4 | 16.470 | 24 | −90.82941 | −0.006 | 0.0000 |
| VASP | r2scan+rvv10 (spin) | 500 | Li1F1 | 8.176 | 20 | −13.27824 |  | 0.0000 |
| VASP | r2scan+rvv10 | 600 | Li1F1 | 7.865 | 16 | −13.28396 | 0.098 | 0.0000 |
| VASP | r2scan+rvv10 | 600 | Li1F1 | 7.865 | 56 | −13.28395 | −0.220 | 0.0000 |
| VASP | r2scan+rvv10 (spin) | 500 | Ba2I2F2 | 29.176 | 9 | −128.39739 |  | 0.0515 |
| VASP | r2scan+rvv10 | 600 | Ba2I2F2 | 28.604 | 6 | −128.39818 | 0.020 | 0.0114 |
| VASP | r2scan+rvv10 | 600 | Ba2I2F2 | 28.604 | 24 | −128.40742 | 0.015 | 0.0157 |
| VASP | r2scan+rvv10 (spin) | 500 | Na4Li2Ga2F12 | 10.859 | 10 | −138.68776 |  | 0.1449 |
| VASP | r2scan+rvv10 | 600 | Na4Li2Ga2F12 | 10.644 | 8 | −138.68311 | −0.041 | 0.0066 |
| VASP | r2scan+rvv10 | 600 | Na4Li2Ga2F12 | 10.644 | 33 | −138.68510 | −0.082 | 0.0064 |
